# A search for the whole electrode reaction for S134: LiPa2Cr6CuO24

Its self-consistent runs, the preliminary ones and those for corrections included. Energies and band edges depend on the cutoff and k-points, and different programs and functionals share no zero
| Program | Functional | Cutoff (eV) | Cell | Å³/atom | k-points | Energy (eV) | Pressure (GPa) | Largest force (eV/Å) |
| --- | --- | --- | --- | --- | --- | --- | --- | --- |
| VASP | r2scan+rvv10 (spin) | 500 | O8 | 12.975 | 12 | −45.84282 |  | 0.6843 |
| VASP | r2scan+rvv10 (spin) | 600 | O8 | 16.454 | 12 | −46.56325 | 0.070 | 0.0352 |
| VASP | r2scan+rvv10 (spin) | 600 | O8 | 16.393 | 9 | −46.56359 | 0.007 | 0.0042 |
| VASP | r2scan+rvv10 | 500 | O8 | 16.393 | 9 | −40.87265 |  | 0.2181 |
| VASP | r2scan+rvv10 (spin) | 500 | O8 | 16.393 | 9 | −46.54343 |  | 0.1065 |
| VASP | r2scan+rvv10 (spin) | 500 | O8 | 16.393 | 9 | −46.54144 |  | 0.0978 |
| VASP | r2scan+rvv10 (spin) | 500 | O16 | 16.393 | 9 | −93.06972 |  | 0.0945 |
| VASP | r2scan+rvv10 (spin) | 500 | O16 | 16.393 | 10 | −93.08538 |  | 0.0902 |
| VASP | r2scan+rvv10 (spin) | 600 | O8 | 16.393 | 26 | −46.56325 | −0.108 | 0.0045 |
| VASP | r2scan+rvv10 (spin) | 500 | O8 | 12.975 | 24 | −45.84319 |  | 0.6848 |
| VASP | r2scan+rvv10 (spin) | 500 | O8 | 12.975 | 24 | −46.15198 |  | 0.6853 |
| VASP | r2scan+rvv10 (spin) | 500 | O16 | 12.975 | 22 | −92.15458 |  | 0.7489 |
| VASP | r2scan+rvv10 (spin) | 500 | Cr2O4 | 9.446 | 15 | −69.44684 |  | 0.5802 |
| VASP | r2scan+rvv10 (spin) | 600 | Cr2O4 | 9.347 | 24 | −69.55404 | 0.159 | 0.0104 |
| VASP | r2scan+rvv10 | 500 | Cr2O4 | 9.347 | 36 | −67.06453 |  | 0.4733 |
| VASP | r2scan+rvv10 (spin) | 500 | Cr2O4 | 9.347 | 36 | −69.50842 |  | 0.0402 |
| VASP | r2scan+rvv10 (spin) | 500 | Cr2O4 | 9.347 | 36 | −69.07031 |  | 0.0189 |
| VASP | r2scan+rvv10 (spin) | 500 | Cr4O8 | 9.347 | 27 | −138.33828 |  | 0.5509 |
| VASP | r2scan+rvv10 (spin) | 500 | Cr2O4 | 9.347 | 36 | −69.50250 |  | 0.0164 |
| VASP | r2scan+rvv10 (spin) | 500 | Cr4O8 | 9.347 | 28 | −138.38355 |  | 0.1858 |
| VASP | r2scan+rvv10 (spin) | 500 | Cr4O8 | 9.347 | 20 | −138.32255 |  | 0.5496 |
| VASP | r2scan+rvv10 (spin) | 500 | Cr2O4 | 10.667 | 33 | −68.79815 |  | 0.2760 |
| VASP | r2scan+rvv10 (spin) | 500 | Cr2O4 | 10.667 | 33 | −68.33418 |  | 0.6252 |
| VASP | r2scan+rvv10 (spin) | 500 | Cr4O8 | 10.667 | 18 | −136.88034 |  | 0.5672 |
| VASP | r2scan+rvv10 (spin) | 600 | Cr4O8 | 9.329 | 15 | −138.52762 | 0.014 | 0.0085 |
| VASP | r2scan+rvv10 (spin) | 600 | Cr2O4 | 9.347 | 90 | −69.55144 | 0.165 | 0.0389 |
| VASP | r2scan+rvv10 (spin) | 600 | Cr4O8 | 9.329 | 50 | −138.52613 | 0.019 | 0.0126 |
| VASP | r2scan+rvv10 (spin) | 500 | Pa2O5 | 13.580 | 10 | −209.53749 |  | 0.0322 |
| VASP | r2scan+rvv10 | 600 | Pa2O5 | 13.516 | 8 | −209.53889 | 0.076 | 0.0011 |
| VASP | r2scan+rvv10 | 600 | Pa2O5 | 13.516 | 35 | −209.53858 | 0.054 | 0.0018 |
| VASP | r2scan+rvv10 (spin) | 500 | Cr2Cu2O8 | 11.784 | 12 | −117.66604 |  | 0.3391 |
| VASP | r2scan+rvv10 (spin) | 600 | Cr2Cu2O8 | 11.363 | 18 | −117.73341 | −0.038 | 0.0253 |
| VASP | r2scan+rvv10 | 500 | Cr2Cu2O8 | 11.363 | 32 | −117.34736 |  | 0.2234 |
| VASP | r2scan+rvv10 (spin) | 500 | Cr2Cu2O8 | 11.363 | 32 | −117.71003 |  | 0.0407 |
| VASP | r2scan+rvv10 (spin) | 500 | Cr2Cu2O8 | 11.363 | 32 | −117.71237 |  | 0.3214 |
| VASP | r2scan+rvv10 (spin) | 500 | Cr2Cu2O8 | 11.363 | 32 | −117.71004 |  | 0.0414 |
| VASP | r2scan+rvv10 (spin) | 500 | Cr4Cu4O16 | 11.363 | 22 | −235.30460 |  | 0.0439 |
| VASP | r2scan+rvv10 (spin) | 500 | Cr2Cu2O8 | 12.967 | 24 | −116.40313 |  | 2.3623 |
| VASP | r2scan+rvv10 (spin) | 500 | Cr2Cu2O8 | 12.967 | 24 | −116.38294 |  | 2.1807 |
| VASP | r2scan+rvv10 (spin) | 500 | Cr2Cu2O8 | 12.967 | 24 | −116.40314 |  | 2.3635 |
| VASP | r2scan+rvv10 (spin) | 600 | Cr2Cu2O8 | 11.456 | 12 | −117.76574 | −0.054 | 0.0134 |
| VASP | r2scan+rvv10 (spin) | 600 | Cr2Cu2O8 | 11.456 | 32 | −117.76653 | −0.036 | 0.0131 |
| VASP | r2scan+rvv10 (spin) | 500 | Li4Cr4O14 | 13.058 | 9 | −206.85701 |  | 0.4272 |
| VASP | r2scan+rvv10 | 600 | Li4Cr4O14 | 12.621 | 6 | −207.03394 | −0.110 | 0.0251 |
| VASP | r2scan+rvv10 | 600 | Li4Cr4O14 | 12.621 | 24 | −207.03532 | −0.237 | 0.0273 |
| VASP | r2scan+rvv10 (spin) | 500 | Pa1Cu5 | 14.195 | 8 | −129.80999 |  | 0.0436 |
| VASP | r2scan+rvv10 | 600 | Pa1Cu5 | 14.022 | 8 | −129.77810 | −0.322 | 0.0025 |
| VASP | r2scan+rvv10 | 600 | Pa1Cu5 | 14.022 | 16 | −129.78527 | −0.168 | 0.0025 |
| VASP | r2scan+rvv10 | 600 | Pa1Cu5 | 14.022 | 16 | −129.78527 | −0.205 | 0.0030 |
| VASP | r2scan+rvv10 (spin) | 500 | Li2O1 | 7.961 | 16 | −19.90133 |  | 0.0000 |
| VASP | r2scan+rvv10 | 600 | Li2O1 | 7.968 | 10 | −19.90801 | 0.002 | 0.0000 |
| VASP | r2scan+rvv10 | 600 | Li2O1 | 7.968 | 35 | −19.90823 | 0.003 | 0.0000 |
| VASP | r2scan+rvv10 (spin) | 500 | Cr1 | 11.287 | 29 | −16.23287 |  | 0.0000 |
| VASP | r2scan+rvv10 | 600 | Cr1 | 11.220 | 72 | −16.24287 | 0.276 | 0.0000 |
| VASP | r2scan+rvv10 (spin) | 500 | Cr1 | 11.220 | 145 | −16.23006 |  | 0.0000 |
| VASP | r2scan+rvv10 | 500 | Cr1 | 11.220 | 145 | −16.23006 |  | 0.0000 |
| VASP | r2scan+rvv10 (spin) | 500 | Cr2 | 11.220 | 85 | −32.76103 |  | 0.0000 |
| VASP | r2scan+rvv10 (spin) | 500 | Cr2 | 11.220 | 333 | −32.45918 |  | 0.0000 |
| VASP | r2scan+rvv10 (spin) | 500 | Cr4 | 11.220 | 45 | −64.91827 |  | 0.0000 |
| VASP | r2scan+rvv10 (spin) | 500 | Cr4 | 11.220 | 115 | −64.92088 |  | 0.0002 |
| VASP | r2scan+rvv10 (spin) | 500 | Cr1 | 12.804 | 120 | −16.06865 |  | 0.0000 |
| VASP | r2scan+rvv10 (spin) | 500 | Cr2 | 12.804 | 70 | −32.92302 |  | 0.0000 |
| VASP | r2scan+rvv10 (spin) | 500 | Cr1 | 12.804 | 125 | −16.07335 |  | 0.0000 |
| VASP | r2scan+rvv10 (spin) | 600 | Cr2 | 12.816 | 44 | −32.94924 | −0.121 | 0.0000 |
| VASP | r2scan+rvv10 (spin) | 600 | Cr2 | 12.816 | 168 | −32.94986 | −0.245 | 0.0000 |
| VASP | r2scan+rvv10 (spin) | 500 | Cr1 | 12.816 | 120 | −16.06650 |  | 0.0000 |
| VASP | r2scan+rvv10 (spin) | 500 | Cr2 | 12.816 | 70 | −32.92281 |  | 0.0000 |
| VASP | r2scan+rvv10 (spin) | 500 | Cr1 | 12.816 | 125 | −16.07122 |  | 0.0000 |
| VASP | r2scan+rvv10 (spin) | 500 | Cr2 | 12.816 | 333 | −32.14680 |  | 0.0000 |
| VASP | r2scan+rvv10 (spin) | 500 | Cr1 | 12.816 | 145 | −16.07361 |  | 0.0000 |
| VASP | r2scan+rvv10 (spin) | 500 | Pa1 | 24.460 | 27 | −76.74238 |  | 0.0000 |
| VASP | r2scan+rvv10 | 600 | Pa1 | 24.561 | 75 | −76.67852 | −0.006 | 0.0000 |
| VASP | r2scan+rvv10 (spin) | 500 | Pa1 | 24.561 | 163 | −76.68488 |  | 0.0000 |
| VASP | r2scan+rvv10 | 500 | Pa1 | 24.561 | 163 | −76.68488 |  | 0.0000 |
| VASP | r2scan+rvv10 | 600 | Pa1 | 24.561 | 405 | −76.69525 | −1.130 | 0.0000 |
| VASP | r2scan+rvv10 | 600 | Pa1 | 24.287 | 405 | −76.69690 | 0.027 | 0.0000 |
| VASP | r2scan+rvv10 (spin) | 500 | Li7Pa1O6 | 10.126 | 26 | −175.21405 |  | 0.0965 |
| VASP | r2scan+rvv10 | 600 | Li7Pa1O6 | 10.050 | 14 | −175.25481 | −0.033 | 0.0368 |
| VASP | r2scan+rvv10 | 600 | Li7Pa1O6 | 10.050 | 85 | −175.25453 | −0.042 | 0.0366 |
